# A set of vacancies for F1-1: CoRe6Au

Its self-consistent runs, the preliminary ones and those for corrections included. Energies and band edges depend on the cutoff and k-points, and different programs and functionals share no zero
| Program | Functional | Cutoff (eV) | Cell | Å³/atom | k-points | Energy (eV) | Pressure (GPa) | Largest force (eV/Å) |
| --- | --- | --- | --- | --- | --- | --- | --- | --- |
| Our DFT code | r2scan+rvv10 | 500 | Re12Co2Au2 | 14.180 | 16 | −167117.49804 | −0.388 | 0.0600 |
| Our DFT code | r2scan+rvv10 | 500 | Re12Co2Au2 | 14.167 | 42 | −167117.54725 | 0.014 | 0.0066 |
| Our DFT code | r2scan+rvv10 | 500 | Re12Co2Au2 | 14.167 | 80 | −167117.54060 | 0.052 | 0.0415 |
| Our DFT code | r2scan+rvv10 | 500 | Re47Co8Au8 | 14.391 | 8 | −657589.43740 | −1.622 | 0.0117 |
| Our DFT code | r2scan+rvv10 (spin) | 500 | Re47Co8Au8 | 14.391 | 8 | −657589.43740 | −1.622 | 0.0117 |
| Our DFT code | r2scan+rvv10 | 500 | Re47Co8Au8 | 14.391 | 10 | −657588.98838 | −1.538 | 0.0142 |
| Our DFT code | r2scan+rvv10 (spin) | 500 | Re47Co8Au8 | 14.391 | 10 | −657588.98838 | −1.538 | 0.0142 |
| Our DFT code | r2scan+rvv10 | 500 | Re12Co2Au2 | 14.167 | 150 | −167117.54310 | 0.051 | 0.0246 |
| Our DFT code | r2scan+rvv10 | 500 | Re12Co2Au2 | 14.167 | 48 | −167117.55096 |  |  |
| Our DFT code | r2scan+rvv10 | 500 | Re12Co2Au2 | 14.167 | 28 | −167117.52155 | 0.092 | 0.0405 |
| Our DFT code | r2scan+rvv10 | 500 | Re47Co8Au8 | 14.391 | 40 | −657589.54470 | −1.653 | 0.0472 |
| Our DFT code | r2scan+rvv10 | 500 | Re48Co8Au8 | 14.167 | 8 | −668470.08790 | 0.153 | 0.0116 |
| Our DFT code | r2scan+rvv10 | 500 | Re48Co7Au8 | 14.391 | 8 | −663336.18557 | −0.510 | 0.0190 |
| Our DFT code | r2scan+rvv10 (spin) | 500 | Re48Co7Au8 | 14.391 | 8 | −663336.18557 | −0.510 | 0.0190 |
| Our DFT code | r2scan+rvv10 | 500 | Re48Co7Au8 | 14.391 | 40 | −663336.21468 | −0.526 | 0.0514 |
| Our DFT code | r2scan+rvv10 | 500 | Re48Co8Au8 | 14.167 | 8 | −668470.08805 | 0.159 | 0.0006 |
| Our DFT code | r2scan+rvv10 | 500 | Re48Co8Au7 | 14.391 | 8 | −655306.81569 | −2.687 | 0.0113 |
| Our DFT code | r2scan+rvv10 (spin) | 500 | Re48Co8Au7 | 14.391 | 8 | −655306.81569 | −2.687 | 0.0113 |
| Our DFT code | r2scan+rvv10 | 500 | Re48Co8Au7 | 14.391 | 40 | −655306.91431 | −2.709 | 0.0492 |
| Our DFT code | r2scan+rvv10 | 500 | Re48Co8Au8 | 14.167 | 8 | −668470.08803 | 0.159 | 0.0082 |
